# A search for hops corrected by DFT for S3: BaCaPb4Br2O5

Its self-consistent runs
| Program | Functional | Cutoff (eV) | Cell | Å³/atom | k-points | Energy (eV) | Pressure (GPa) | Largest force (eV/Å) |
| --- | --- | --- | --- | --- | --- | --- | --- | --- |
| VASP | r2scan+rvv10 (charge +2) | 600 | Ba4Ca4Pb16O19Br8 | 23.287 | 1 | −1356.63376 | −2.403 | 1.5105 |
| VASP | r2scan+rvv10 (charge +2) | 600 | Ba4Ca4Pb16O19Br8 | 23.287 | 1 | −1357.27323 | −2.131 | 0.5158 |
| VASP | r2scan+rvv10 (charge +2) | 600 | Ba4Ca4Pb16O19Br8 | 23.287 | 1 | −1357.45949 | −1.966 | 0.4517 |
| VASP | r2scan+rvv10 (charge +2) | 600 | Ba4Ca4Pb16O19Br8 | 23.287 | 1 | −1357.56407 | −1.959 | 0.2697 |
| VASP | r2scan+rvv10 (charge +2) | 600 | Ba4Ca4Pb16O19Br8 | 23.287 | 1 | −1357.62062 | −1.924 | 0.2088 |
| VASP | r2scan+rvv10 (charge +2) | 600 | Ba4Ca4Pb16O19Br8 | 23.287 | 1 | −1357.65609 | −1.956 | 0.1258 |
| VASP | r2scan+rvv10 (charge +2) | 600 | Ba4Ca4Pb16O19Br8 | 23.287 | 1 | −1356.64026 | −2.436 | 1.5427 |
| VASP | r2scan+rvv10 (charge +2) | 600 | Ba4Ca4Pb16O19Br8 | 23.287 | 1 | −1357.33153 | −2.017 | 0.3839 |
| VASP | r2scan+rvv10 (charge +2) | 600 | Ba4Ca4Pb16O19Br8 | 23.287 | 1 | −1357.45065 | −2.037 | 0.3673 |
| VASP | r2scan+rvv10 (charge +2) | 600 | Ba4Ca4Pb16O19Br8 | 23.287 | 1 | −1357.53862 | −2.027 | 0.3346 |
| VASP | r2scan+rvv10 (charge +2) | 600 | Ba4Ca4Pb16O19Br8 | 23.287 | 1 | −1357.59120 | −1.943 | 0.2355 |
| VASP | r2scan+rvv10 (charge +2) | 600 | Ba4Ca4Pb16O19Br8 | 23.287 | 1 | −1357.61961 | −1.920 | 0.1053 |
| VASP | r2scan+rvv10 (charge +2) | 600 | Ba4Ca4Pb16O19Br8 | 23.287 | 1 | −1356.93702 | −2.213 | 1.3439 |
| VASP | r2scan+rvv10 (charge +2) | 600 | Ba4Ca4Pb16O19Br8 | 23.287 | 1 | −1357.49882 | −2.103 | 0.9462 |
| VASP | r2scan+rvv10 (charge +2) | 600 | Ba4Ca4Pb16O19Br8 | 23.287 | 1 | −1357.88870 | −1.979 | 0.7449 |
| VASP | r2scan+rvv10 (charge +2) | 600 | Ba4Ca4Pb16O19Br8 | 23.287 | 1 | −1358.15624 | −1.833 | 0.3002 |
| VASP | r2scan+rvv10 (charge +2) | 600 | Ba4Ca4Pb16O19Br8 | 23.287 | 1 | −1358.24856 | −1.776 | 0.3476 |
| VASP | r2scan+rvv10 (charge +2) | 600 | Ba4Ca4Pb16O19Br8 | 23.287 | 1 | −1358.28160 | −1.784 | 0.3299 |
| VASP | r2scan+rvv10 (charge +2) | 600 | Ba4Ca4Pb16O19Br8 | 23.287 | 1 | −1358.31324 | −1.811 | 0.1302 |
| VASP | r2scan+rvv10 (charge +2) | 600 | Ba4Ca4Pb16O19Br8 | 23.287 | 1 | −1355.80119 | −2.564 | 1.2261 |
| VASP | r2scan+rvv10 (charge +2) | 600 | Ba4Ca4Pb16O19Br8 | 23.287 | 1 | −1356.27108 | −2.468 | 0.9318 |
| VASP | r2scan+rvv10 (charge +2) | 600 | Ba4Ca4Pb16O19Br8 | 23.287 | 1 | −1356.56285 | −2.299 | 0.5905 |
| VASP | r2scan+rvv10 (charge +2) | 600 | Ba4Ca4Pb16O19Br8 | 23.287 | 1 | −1356.70003 | −2.220 | 0.4533 |
| VASP | r2scan+rvv10 (charge +2) | 600 | Ba4Ca4Pb16O19Br8 | 23.287 | 1 | −1356.83784 | −2.078 | 0.5316 |
| VASP | r2scan+rvv10 (charge +2) | 600 | Ba4Ca4Pb16O19Br8 | 23.287 | 1 | −1356.78617 | −2.184 | 0.4851 |
| VASP | r2scan+rvv10 (charge +2) | 600 | Ba4Ca4Pb16O19Br8 | 23.287 | 1 | −1356.81758 | −2.106 | 0.3721 |
| VASP | r2scan+rvv10 (charge +2) | 600 | Ba4Ca4Pb16O19Br8 | 23.287 | 1 | −1356.89549 | −2.046 | 0.3098 |
| VASP | r2scan+rvv10 (charge +2) | 600 | Ba4Ca4Pb16O19Br8 | 23.287 | 1 | −1356.92425 | −1.983 | 0.2674 |
| VASP | r2scan+rvv10 (charge +2) | 600 | Ba4Ca4Pb16O19Br8 | 23.287 | 1 | −1356.94046 | −1.915 | 0.5759 |
| VASP | r2scan+rvv10 (charge +2) | 600 | Ba4Ca4Pb16O19Br8 | 23.287 | 1 | −1356.96107 | −1.953 | 0.1444 |
